# A shear to the peak of the stress for F3-1: Th4Sc2Pd2O13

Its self-consistent runs, the preliminary ones and those for corrections included. Energies and band edges depend on the cutoff and k-points, and different programs and functionals share no zero. A gap that is reported also takes in k-points off these meshes
| Program | Functional | Cutoff (eV) | Cell | Å³/atom | k-points | Energy (eV) | Band edges on its mesh (eV) | Pressure (GPa) | Largest force (eV/Å) |
| --- | --- | --- | --- | --- | --- | --- | --- | --- | --- |
| Our DFT code | r2scan+rvv10 | 500 | Pd2Sc2Th4O13 | 13.300 | 13 | −78636.53035 | 11.8496 14.1938 | 0.004 | 0.0067 |
| Our DFT code | r2scan+rvv10 | 500 | Pd2Sc2Th4O13 | 13.300 | 48 | −78636.53029 | 11.8522 14.2078 | 0.005 | 0.0067 |
| Our DFT code | r2scan+rvv10 | 500 | Pd2Sc2Th4O13 | 13.300 | 25 | −78636.52138 | 11.8494 14.1810 | −0.002 | 0.0008 |
| Our DFT code | r2scan+rvv10 | 500 | Pd2Sc2Th4O13 | 13.433 | 25 | −78636.49532 | 11.6686 13.9599 | −1.909 | 0.0008 |
| Our DFT code | r2scan+rvv10 | 500 | Pd2Sc2Th4O13 | 13.433 | 25 | −78636.49605 | 11.6785 14.0110 | −1.559 | 0.0018 |
| Our DFT code | r2scan+rvv10 | 500 | Pd2Sc2Th4O13 | 13.433 | 25 | −78636.50112 | 11.7080 14.0277 | −1.504 | 0.0005 |
| Our DFT code | r2scan+rvv10 | 500 | Pd2Sc2Th4O13 | 13.296 | 25 | −78636.52193 | 11.8529 14.1796 | 0.003 | 0.0011 |
| Our DFT code | r2scan+rvv10 | 500 | Pd2Sc2Th4O13 | 13.296 | 25 | −78636.52193 | 11.8526 14.1793 | −0.000 | 0.0012 |
| Our DFT code | r2scan+rvv10 | 500 | Pd2Sc2Th4O13 | 13.285 | 25 | −78636.39838 | 11.8622 14.1312 | 0.173 | 0.0005 |
| Our DFT code | r2scan+rvv10 | 500 | Pd2Sc2Th4O13 | 13.299 | 25 | −78636.39876 | 11.8461 14.1131 | 0.011 | 0.0018 |
| Our DFT code | r2scan+rvv10 | 500 | Pd2Sc2Th4O13 | 13.303 | 25 | −78636.02463 | 11.8500 14.0132 | 0.392 | 0.0005 |
| Our DFT code | r2scan+rvv10 | 500 | Pd2Sc2Th4O13 | 13.336 | 25 | −78636.02705 | 11.8053 13.9660 | 0.071 | 0.0006 |
| Our DFT code | r2scan+rvv10 | 500 | Pd2Sc2Th4O13 | 13.346 | 25 | −78636.02703 | 11.7912 13.9535 | 0.001 | 0.0015 |
| Our DFT code | r2scan+rvv10 | 500 | Pd2Sc2Th4O13 | 13.393 | 25 | −78636.27119 | 11.8854 14.2066 | −0.123 | 0.0031 |
| Our DFT code | r2scan+rvv10 | 500 | Pd2Sc2Th4O13 | 13.225 | 25 | −78636.46873 | 11.9793 14.3122 | 1.768 | 0.0025 |
| Our DFT code | r2scan+rvv10 | 500 | Pd2Sc2Th4O13 | 13.350 | 25 | −78636.49629 | 11.7886 14.1123 | 0.060 | 0.0101 |
| Our DFT code | r2scan+rvv10 | 500 | Pd2Sc2Th4O13 | 13.354 | 25 | −78636.49647 | 11.7847 14.1090 | 0.004 | 0.0044 |
| Our DFT code | r2scan+rvv10 | 500 | Pd2Sc2Th4O13 | 13.354 | 25 | −78636.49648 | 11.7844 14.1084 | −0.001 | 0.0043 |
| Our DFT code | r2scan+rvv10 | 500 | Pd2Sc2Th4O13 | 13.323 | 25 | −78636.24017 | 11.8183 14.0351 | −0.060 | 0.0024 |
| Our DFT code | r2scan+rvv10 | 500 | Pd2Sc2Th4O13 | 13.318 | 25 | −78636.24010 | 11.8243 14.0417 | −0.006 | 0.0019 |
| Our DFT code | r2scan+rvv10 | 500 | Pd2Sc2Th4O13 | 13.370 | 25 | −78635.76693 | 11.7722 13.8732 | 0.089 | 0.0037 |
| Our DFT code | r2scan+rvv10 | 500 | Pd2Sc2Th4O13 | 13.376 | 25 | −78635.76757 | 11.7632 13.8616 | −0.014 | 0.0066 |
| Our DFT code | r2scan+rvv10 | 500 | Pd2Sc2Th4O13 | 13.362 | 25 | −78635.90253 | 11.7736 13.9063 | 0.012 | 0.0070 |
| Our DFT code | r2scan+rvv10 | 500 | Pd2Sc2Th4O13 | 13.391 | 25 | −78636.28410 | 11.8977 14.2062 | −0.319 | 0.0031 |
| Our DFT code | r2scan+rvv10 | 500 | Pd2Sc2Th4O13 | 13.302 | 25 | −78636.48806 | 11.8602 14.1628 | 0.299 | 0.0058 |
| Our DFT code | r2scan+rvv10 | 500 | Pd2Sc2Th4O13 | 13.332 | 25 | −78636.49950 | 11.8175 14.1326 | 0.024 | 0.0035 |
| Our DFT code | r2scan+rvv10 | 500 | Pd2Sc2Th4O13 | 13.334 | 25 | −78636.49951 | 11.8158 14.1307 | −0.005 | 0.0041 |
| Our DFT code | r2scan+rvv10 | 500 | Pd2Sc2Th4O13 | 13.334 | 25 | −78636.49951 | 11.8159 14.1309 | −0.001 | 0.0040 |
